# Phonons of Pt in DFT: PoPtO3

Calculated with VASP (r²SCAN+rVV10) and phonopy.

## The displacements

| Run | Atom | Displacement (Å) | Energy above the undisplaced cell (meV) | Restoring force over displacement (eV/Å²) | Electronic steps |
| --- | --- | --- | --- | --- | --- |
| 1 | Pt 1 | 0.0000 0.0141 0.0141 | 2.35 | 11.867 | 17 |
| 2 | Pt 1 | 0.0000 −0.0141 −0.0141 | 2.35 | 11.866 | 17 |

## The run that the report quotes

```
DAV:  11    -0.137883763942E+04   -0.37394E-03   -0.15790E-03 11088   0.142E-01    0.183E-01
DAV:  12    -0.137883760136E+04    0.38065E-04   -0.41667E-04 11268   0.111E-01    0.112E-01
DAV:  13    -0.137883756983E+04    0.31525E-04   -0.13148E-04 11128   0.575E-02    0.604E-02
DAV:  14    -0.137883758148E+04   -0.11651E-04   -0.63523E-05 11404   0.340E-02    0.485E-02
DAV:  15    -0.137883757532E+04    0.61652E-05   -0.32737E-05 11172   0.281E-02    0.217E-02
DAV:  16    -0.137883757333E+04    0.19918E-05   -0.48332E-06  8348   0.107E-02    0.128E-02
DAV:  17    -0.137883757380E+04   -0.47314E-06   -0.14220E-06  5256   0.520E-03
   1 F= -.13788376E+04 E0= -.13787042E+04  d E =-.266844E+00
```

```
  FREE ENERGIE OF THE ION-ELECTRON SYSTEM (eV)
  ---------------------------------------------------
  free  energy   TOTEN  =     -1378.83757380 eV

  energy  without entropy=    -1378.57072985  energy(sigma->0) =    -1378.70415182
 POSITION                                       TOTAL-FORCE (eV/Angst)
 -----------------------------------------------------------------------------------
      0.00000      0.01414      0.01414         0.000000     -0.167827     -0.167827
      0.00000      1.96428      1.96428         0.000000      0.049307      0.049307
      0.00000      3.92857      3.92857         0.000000      0.045145      0.045145
      1.96428      0.00000      1.96428         0.025883     -0.004852      0.021944
      1.96428      1.96428      3.92857         0.000246      0.001096      0.001451
      1.96428      3.92857      5.89285        -0.024733      0.021734     -0.004611
      3.92857      0.00000      3.92857         0.024733     -0.004611      0.021734
      3.92857      1.96428      5.89285        -0.025883      0.021944     -0.004852
      3.92857      3.92857      7.85713        -0.000246      0.001451      0.001096
      1.96428      1.96428      0.00000         0.025883      0.021944     -0.004852
      1.96428      3.92857      1.96428         0.000246      0.001451      0.001096
      1.96428      5.89285      3.92857        -0.024733     -0.004611      0.021734
      3.92857      1.96428      1.96428         0.000720      0.000352      0.000352
      3.92857      3.92857      3.92857        -0.000832      0.000593      0.000593
      3.92857      5.89285      5.89285        -0.000288     -0.001331     -0.001331
      5.89285      1.96428      3.92857         0.000000     -0.003680     -0.003170
      5.89285      3.92857      5.89285         0.000000      0.005106     -0.001308
      5.89285      5.89285      7.85713         0.000000     -0.001233      0.004911
      3.92857      3.92857      0.00000         0.024733      0.021734     -0.004611
      3.92857      5.89285      1.96428        -0.025883     -0.004852      0.021944
      3.92857      7.85713      3.92857        -0.000246      0.001096      0.001451
      5.89285      3.92857      1.96428         0.000000     -0.003170     -0.003680
      5.89285      5.89285      3.92857         0.000000     -0.001308      0.005106
      5.89285      7.85713      5.89285         0.000000      0.004911     -0.001233
      7.85713      3.92857      3.92857         0.000832      0.000593      0.000593
      7.85713      5.89285      5.89285         0.000288     -0.001331     -0.001331
      7.85713      7.85713      7.85713        -0.000720      0.000352      0.000352
 -----------------------------------------------------------------------------------
    total drift:                               -0.000000     -0.000072     -0.000072
```

## Frequencies at the wave vectors that the supercell holds, in THz

(0.000, 0.000, 0.333): 2.21 2.21 5.06

(0.333, 0.000, 0.333): 3.11 3.11 5.03

(0.000, 0.333, −0.333): 3.14 4.66 4.78
